# A pull to the peak of the stress for F1-2: Ca2Mn2Al6Fe5HgO20

Its self-consistent runs, the preliminary ones and those for corrections included. Energies and band edges depend on the program, functional, cutoff and k-points
| Program | Functional | Cutoff (eV) | Cell | Å³/atom | k-points | Energy (eV) | Pressure (GPa) | Largest force (eV/Å) |
| --- | --- | --- | --- | --- | --- | --- | --- | --- |
| Our DFT code | r2scan+rvv10 (spin) | 500 | Ca2Hg1Mn2Fe5Al6O20 | 11.485 | 14 | −62340.42287 | −0.999 | 0.8623 |
| Our DFT code | r2scan+rvv10 (spin) | 500 | Ca2Hg1Mn2Fe5Al6O20 | 11.383 | 26 | −62340.53871 | 0.000 | 0.0041 |
| Our DFT code | r2scan+rvv10 (spin) | 500 | Ca2Hg1Mn2Fe5Al6O20 | 11.383 | 68 | −62340.53881 | 0.000 | 0.0041 |
| Our DFT code | r2scan+rvv10 (spin) | 500 | Ca2Hg1Mn2Fe5Al6O20 | 11.383 | 58 | −62340.53878 | 0.000 | 0.0041 |
| Our DFT code | r2scan+rvv10 (spin) | 500 | Ca2Hg1Mn2Fe5Al6O20 | 11.432 | 50 | −62340.51282 | −0.651 | 0.0022 |
| Our DFT code | r2scan+rvv10 (spin) | 500 | Ca2Hg1Mn2Fe5Al6O20 | 11.547 | 50 | −62340.48228 | −2.006 | 0.0009 |
| Our DFT code | r2scan+rvv10 (spin) | 500 | Ca2Hg1Mn2Fe5Al6O20 | 11.547 | 50 | −62340.48452 | −1.976 | 0.0023 |
| Our DFT code | r2scan+rvv10 (spin) | 500 | Ca2Hg1Mn2Fe5Al6O20 | 11.432 | 50 | −62340.49514 | −0.652 | 0.0016 |
| Our DFT code | r2scan+rvv10 (spin) | 500 | Ca2Hg1Mn2Fe5Al6O20 | 11.432 | 50 | −62340.50397 | −0.596 | 0.0023 |
| Our DFT code | r2scan+rvv10 (spin) | 500 | Ca2Hg1Mn2Fe5Al6O20 | 11.432 | 50 | −62340.49821 | −0.651 | 0.0012 |
| Our DFT code | r2scan+rvv10 (spin) | 500 | Ca2Hg1Mn2Fe5Al6O20 | 11.433 | 50 | −62340.51347 | −0.657 | 0.0015 |
| Our DFT code | r2scan+rvv10 (spin) | 500 | Ca2Hg1Mn2Fe5Al6O20 | 11.578 | 50 | −62340.15408 | −2.477 | 0.0021 |
| Our DFT code | r2scan+rvv10 (spin) | 500 | Ca2Hg1Mn2Fe5Al6O20 | 11.754 | 50 | −62339.10882 | −4.532 | 0.0092 |
| Our DFT code | r2scan+rvv10 (spin) | 500 | Ca2Hg1Mn2Fe5Al6O20 | 11.754 | 98 | −62339.10861 | −4.533 | 0.0091 |
| Our DFT code | r2scan+rvv10 (spin) | 500 | Ca2Hg1Mn2Fe5Al6O20 | 11.751 | 98 | −62339.11299 | −4.462 | 0.0074 |
| Our DFT code | r2scan+rvv10 (spin) | 500 | Ca2Hg1Mn2Fe5Al6O20 | 11.749 | 98 | −62339.11382 | −4.423 | 0.0082 |
| Our DFT code | r2scan+rvv10 (spin) | 500 | Ca2Hg1Mn2Fe5Al6O20 | 11.902 | 98 | −62337.77575 | −5.984 | 0.0099 |
| Our DFT code | r2scan+rvv10 (spin) | 500 | Ca2Hg1Mn2Fe5Al6O20 | 11.850 | 98 | −62337.80373 | −5.249 | 0.0062 |
| Our DFT code | r2scan+rvv10 (spin) | 500 | Ca2Hg1Mn2Fe5Al6O20 | 11.833 | 98 | −62337.80788 | −5.070 | 0.0108 |
| Our DFT code | r2scan+rvv10 (spin) | 500 | Ca2Hg1Mn2Fe5Al6O20 | 11.888 | 98 | −62336.36804 | −4.135 | 0.0107 |
| Our DFT code | r2scan+rvv10 (spin) | 500 | Ca2Hg1Mn2Fe5Al6O20 | 11.941 | 98 | −62336.38191 | −4.190 | 0.0124 |
| Our DFT code | r2scan+rvv10 (spin) | 500 | Ca2Hg1Mn2Fe5Al6O20 | 11.975 | 98 | −62336.39840 | −4.213 | 0.0082 |
| Our DFT code | r2scan+rvv10 (spin) | 500 | Ca2Hg1Mn2Fe5Al6O20 | 12.018 | 98 | −62336.40365 | −4.220 | 0.0066 |
| Our DFT code | r2scan+rvv10 (spin) | 500 | Ca2Hg1Mn2Fe5Al6O20 | 12.045 | 98 | −62336.40459 | −4.304 | 0.0108 |
| Our DFT code | r2scan+rvv10 (spin) | 500 | Ca2Hg1Mn2Fe5Al6O20 | 12.037 | 98 | −62336.40442 | −4.229 | 0.0096 |
| Our DFT code | r2scan+rvv10 (spin) | 500 | Ca2Hg1Mn2Fe5Al6O20 | 11.795 | 98 | −62338.53866 | −5.215 | 0.0068 |
| Our DFT code | r2scan+rvv10 (spin) | 500 | Ca2Hg1Mn2Fe5Al6O20 | 11.759 | 98 | −62338.54366 | −4.883 | 0.0104 |
| Our DFT code | r2scan+rvv10 (spin) | 500 | Ca2Hg1Mn2Fe5Al6O20 | 11.938 | 98 | −62337.08782 | −5.193 | 0.0084 |
| Our DFT code | r2scan+rvv10 (spin) | 500 | Ca2Hg1Mn2Fe5Al6O20 | 11.932 | 98 | −62337.09700 | −5.153 | 0.0108 |
| Our DFT code | r2scan+rvv10 (spin) | 500 | Ca2Hg1Mn2Fe5Al6O20 | 11.922 | 98 | −62337.09633 | −5.065 | 0.0114 |
| Our DFT code | r2scan+rvv10 (spin) | 500 | Ca2Hg1Mn2Fe5Al6O20 | 11.797 | 98 | −62338.18361 | −5.291 | 0.0080 |
| Our DFT code | r2scan+rvv10 (spin) | 500 | Ca2Hg1Mn2Fe5Al6O20 | 11.787 | 98 | −62338.18222 | −5.232 | 0.0078 |
